# Thermodynamic integration for S2: ErAs3O9

Its self-consistent runs, the preliminary ones and those for corrections included. Energies and band edges depend on the cutoff and k-points, and different programs and functionals share no zero
| Program | Functional | Cutoff (eV) | Cell | Å³/atom | k-points | Energy (eV) | Pressure (GPa) | Largest force (eV/Å) |
| --- | --- | --- | --- | --- | --- | --- | --- | --- |
| VASP | r2scan+rvv10 (4f in the core) | 600 | Er2As6O18 | 11.323 | 10 | −306.18644 | 0.005 | 0.0043 |
| VASP | r2scan+rvv10 (4f in the core) | 600 | Er4As12O36 | 11.856 | 5 | −583.62944 | −4.353 | 5.6550 |
| VASP | r2scan+rvv10 (4f in the core) | 600 | Er4As12O36 | 11.784 | 5 | −597.26679 | −2.453 | 6.3417 |
| VASP | r2scan+rvv10 (4f in the core) | 600 | Er4As12O36 | 13.186 | 5 | −560.39040 | −1.317 | 6.7049 |
| VASP | r2scan+rvv10 (4f in the core) | 600 | Er4As12O36 | 11.347 | 5 | −608.69670 | −0.241 | 4.2196 |
| VASP | r2scan+rvv10 (4f in the core) | 600 | Er4As12O36 | 13.455 | 5 | −555.29607 | −2.244 | 9.2166 |
| VASP | r2scan+rvv10 (4f in the core) | 600 | Er4As12O36 | 12.869 | 5 | −569.09887 | −1.269 | 6.5173 |
| VASP | r2scan+rvv10 (4f in the core) | 600 | Er4As12O36 | 11.854 | 5 | −599.35897 | −5.510 | 5.9253 |
| VASP | r2scan+rvv10 (4f in the core) | 600 | Er4As12O36 | 11.540 | 5 | −602.83107 | 0.268 | 7.8487 |
| VASP | r2scan+rvv10 (4f in the core) | 600 | Er4As12O36 | 14.539 | 5 | −572.42880 | −3.847 | 5.7402 |
| VASP | r2scan+rvv10 (4f in the core) | 600 | Er4As12O36 | 11.844 | 5 | −603.67054 | −5.369 | 4.3282 |
| VASP | r2scan+rvv10 (4f in the core) | 600 | Er4As12O36 | 11.508 | 5 | −607.92214 | −1.920 | 3.8153 |
| VASP | r2scan+rvv10 (4f in the core) | 600 | Er4As12O36 | 11.399 | 5 | −605.32492 | −2.242 | 6.2238 |
| VASP | r2scan+rvv10 (4f in the core) | 600 | Er4As12O36 | 13.364 | 5 | −555.00714 | −1.769 | 6.2839 |
